# Phonons of MoO3 in DFT: MoXeO3

Calculated with VASP (r²SCAN+rVV10) and phonopy.

## The displacements

| Run | Atom | Displacement (Å) | Energy above the undisplaced cell (meV) | Restoring force over displacement (eV/Å²) | Electronic steps |
| --- | --- | --- | --- | --- | --- |
| 1 | O 1 | 0.0000 0.0200 0.0000 | 4.24 | 15.815 | 9 |
| 2 | O 1 | 0.0094 0.0096 0.0148 | 2.79 | 8.262 | 9 |
| 3 | O 1 | 0.0200 0.0000 −0.0001 | 6.13 | 25.306 | 9 |
| 4 | O 5 | 0.0000 0.0200 0.0000 | 3.24 | 9.519 | 9 |
| 5 | O 5 | 0.0094 0.0096 0.0148 | 4.33 | 14.834 | 9 |
| 6 | O 5 | 0.0200 0.0000 −0.0001 | 2.26 | 5.383 | 9 |
| 7 | O 13 | 0.0000 0.0200 0.0000 | 5.86 | 23.423 | 9 |
| 8 | O 13 | 0.0094 0.0096 0.0148 | 5.63 | 22.240 | 9 |
| 9 | O 13 | 0.0200 0.0000 −0.0001 | 5.14 | 19.664 | 9 |
| 10 | Mo 49 | 0.0000 0.0200 0.0000 | 9.12 | 40.658 | 9 |
| 11 | Mo 49 | 0.0094 0.0096 0.0148 | 11.72 | 52.697 | 9 |
| 12 | Mo 49 | 0.0200 0.0000 −0.0001 | 9.90 | 43.573 | 9 |
| 13 | O 1 | 0.0000 −0.0200 0.0000 | 4.34 | 15.580 | 9 |
| 14 | O 1 | −0.0094 −0.0096 −0.0148 | 2.83 | 8.245 | 9 |
| 15 | O 1 | −0.0200 0.0000 0.0001 | 5.90 | 23.399 | 9 |
| 16 | O 5 | 0.0000 −0.0200 0.0000 | 2.86 | 9.460 | 9 |
| 17 | O 5 | −0.0094 −0.0096 −0.0148 | 3.92 | 14.922 | 9 |
| 18 | O 5 | −0.0200 0.0000 0.0001 | 2.19 | 5.322 | 9 |
| 19 | O 13 | 0.0000 −0.0200 0.0000 | 5.56 | 22.201 | 9 |
| 20 | O 13 | −0.0094 −0.0096 −0.0148 | 5.50 | 21.956 | 9 |
| 21 | O 13 | −0.0200 0.0000 0.0001 | 4.95 | 19.293 | 9 |
| 22 | Mo 49 | 0.0000 −0.0200 0.0000 | 9.78 | 42.252 | 9 |
| 23 | Mo 49 | −0.0094 −0.0096 −0.0148 | 11.34 | 50.994 | 9 |
| 24 | Mo 49 | −0.0200 0.0000 0.0001 | 9.57 | 42.235 | 9 |

## The run that the report quotes

```
DAV:   3    -0.837576172495E+03    0.51128E+00   -0.14367E+00  7928   0.608E+00    0.138E+00
DAV:   4    -0.837585364494E+03   -0.91920E-02   -0.22632E-01  7560   0.138E+00    0.523E-01
DAV:   5    -0.837584851620E+03    0.51287E-03   -0.11138E-02  7928   0.533E-01    0.237E-01
DAV:   6    -0.837585280685E+03   -0.42906E-03   -0.15567E-03  8024   0.182E-01    0.769E-02
DAV:   7    -0.837585243734E+03    0.36951E-04   -0.41060E-04  7360   0.992E-02    0.485E-02
DAV:   8    -0.837585256454E+03   -0.12720E-04   -0.72612E-05  7248   0.305E-02    0.349E-02
DAV:   9    -0.837585256532E+03   -0.78100E-07   -0.38766E-06  4160   0.147E-02
   1 F= -.83758526E+03 E0= -.83758526E+03  d E =-.396888E-61
```

```
  FREE ENERGIE OF THE ION-ELECTRON SYSTEM (eV)
  ---------------------------------------------------
  free  energy   TOTEN  =      -837.58525653 eV

  energy  without entropy=     -837.58525653  energy(sigma->0) =     -837.58525653
 POSITION                                       TOTAL-FORCE (eV/Angst)
 -----------------------------------------------------------------------------------
      4.71392     12.25937      5.35472         0.007183     -0.001834     -0.005727
      4.71392      7.25184      5.35472         0.005100     -0.000603     -0.003472
      9.95616     12.25937      5.32766        -0.004705      0.005232      0.002495
      9.95616      7.25184      5.32766        -0.005996      0.007548      0.002286
     11.43553     11.78166      7.57920        -0.009134     -0.017453      0.018546
     11.43553      6.77412      7.57920        -0.009603      0.000214      0.017395
      6.19329     11.78166      7.60625        -0.004109      0.005943     -0.046105
      6.19329      6.77412      7.60625        -0.008538     -0.013113     -0.025813
     10.67094      2.76324      2.25497        -0.047056      0.012135      0.006513
     10.67094      7.77078      2.25497        -0.032457      0.027824      0.014083
      5.42870      2.76324      2.28202         0.355102     -0.164469      0.040999
      5.42870      7.77078      2.28202         0.026457     -0.025225     -0.008772
      2.74841      2.29446      2.28854         0.206382      0.203119     -0.031945
      2.74841      7.30200      2.28854         0.025460      0.027876      0.011088
      7.99065      2.29446      2.26149        -0.047358     -0.025058     -0.004649
      7.99065      7.30200      2.26149        -0.031638     -0.026354     -0.006852
     11.60646     10.75227      3.73377        -0.006883      0.008696      0.011417
     11.60646      5.74473      3.73377        -0.006658      0.018569      0.017547
      6.36422     10.75227      3.76083        -0.004433      0.009811     -0.036240
      6.36422      5.74473      3.76083        -0.002849     -0.000995     -0.031214
     12.63645     12.72815      5.32114         0.003117      0.002180      0.002424
     12.63645      7.72061      5.32114         0.005581      0.006405      0.000463
      7.39421     12.72815      5.34820         0.000835      0.003156     -0.006297
      7.39421      7.72061      5.34820         0.002321      0.001800     -0.003600
      4.88485     10.27455      1.50929         0.026024      0.034906     -0.001091
      4.88485      5.26701      1.50929        -0.040813     -0.030364     -0.012404
     10.12709     10.27455      1.48224        -0.031673     -0.023806      0.005837
     10.12709      5.26701      1.48224        -0.051612     -0.027962      0.008952
      2.32290      4.79823      1.52983        -0.019191      0.070736      0.012810
      2.32290      9.80577      1.52983         0.013279     -0.029360     -0.001254
      7.56514      4.79823      1.50277        -0.033173      0.016126     -0.009013
      7.56514      9.80577      1.50277        -0.036524      0.029459     -0.011255
     13.06196     10.22438      6.07986        -0.004814      0.005045      0.003188
     13.06196      5.21684      6.07986        -0.004182      0.005520      0.004936
      7.81972     10.22438      6.10691        -0.000478      0.001840     -0.001881
      7.81972      5.21684      6.10691        -0.003259      0.003526     -0.000436
     10.50001      4.74807      6.10039        -0.001179      0.002574      0.004286
     10.50001      9.75561      6.10039        -0.003440     -0.000321      0.006185
      5.25777      4.74807      6.12745         0.003233      0.004666     -0.001371
      5.25777      9.75561      6.12745        -0.000361      0.002678     -0.003199
      3.94933      3.24096      0.03049         0.023786      0.008255      0.020313
      3.94933      8.24850      0.03049         0.004649      0.008764      0.009448
      9.19157      3.24096      0.00344        -0.001848      0.007681      0.006465
      9.19157      8.24850      0.00344        -0.001187      0.008301      0.008294
      3.77840      4.27035      3.87591         0.067270     -0.022781     -0.030868
      3.77840      9.27789      3.87591         0.005593     -0.008840      0.006533
      9.02064      4.27035      3.84886        -0.003339     -0.008292      0.012589
      9.02064      9.27789      3.84886        -0.001811     -0.007884      0.011442
      3.89822      3.66678      2.26675        -0.875169      0.006601      0.029385
      3.87822      8.67432      2.26685        -0.075682     -0.003558     -0.005680
      9.12046      3.66678      2.23980         0.094955      0.029784     -0.014772
      9.12046      8.67432      2.23980         0.060114      0.013370     -0.013672
      1.19309      1.16302      1.55152         0.117921      0.095378      0.031036
      1.19309      6.17055      1.55152         0.115798     -0.132119      0.005318
      6.43533      1.16302      1.52447         0.118498     -0.136460     -0.017490
      6.43533      6.17055      1.52447         0.119220      0.094203      0.014209
     11.50664     11.35583      5.34284         0.016918     -0.011297     -0.022804
     11.50664      6.34829      5.34284         0.010806     -0.026522     -0.024843
      6.26440     11.35583      5.36989        -0.000314     -0.006528      0.058479
      6.26440      6.34829      5.36989        -0.001840      0.000020      0.043957
     14.19177     13.85960      6.05817        -0.009673     -0.008124     -0.019480
     14.19177      8.85206      6.05817        -0.001293     -0.010174     -0.008922
      8.94953     13.85960      6.08522        -0.001384     -0.010863     -0.014926
      8.94953      8.85206      6.08522        -0.009946     -0.009582     -0.022867
 -----------------------------------------------------------------------------------
    total drift:                               -0.000005      0.001233      0.000711
```

## Frequencies at the wave vectors that the supercell holds, in THz

(0.500, 0.500, 0.000): 2.66 2.66 3.20 3.20 3.91 3.91 4.45 4.45 6.07 6.07 6.38 6.38 6.89 6.89 7.16 7.16 8.05 8.05 8.64 8.64 8.92 8.92 9.95 9.95 10.37 10.37 10.73 10.73 11.14 11.14 12.45 12.45 13.57 13.57 13.98 13.98 19.29 19.29 19.73 19.73 25.18 25.18 26.05 26.05 28.50 28.50 30.17 30.17

(0.500, 0.000, 0.500): 3.31 3.31 3.37 3.37 3.89 3.89 4.03 4.03 5.64 5.64 5.87 5.87 6.26 6.26 7.21 7.21 7.26 7.26 8.02 8.02 9.13 9.13 9.40 9.40 11.08 11.08 11.24 11.24 11.77 11.77 12.45 12.45 12.99 12.99 13.44 13.44 20.78 20.78 20.91 20.91 24.53 24.53 26.10 26.10 29.66 29.66 29.83 29.83

(0.000, 0.500, 0.500): 3.45 3.45 3.59 3.59 4.08 4.08 4.94 4.94 5.55 5.55 6.10 6.10 6.52 6.52 7.34 7.34 8.35 8.35 8.49 8.49 8.75 8.75 9.52 9.52 10.85 10.85 11.22 11.22 11.48 11.48 12.20 12.20 12.66 12.66 13.39 13.39 21.56 21.56 22.25 22.25 25.19 25.19 25.30 25.30 29.59 29.59 30.07 30.07

Further known sources of error: the phonons' missing dipole–dipole term.
